# Phonons of F3-1 in DFT: Cs8Na8LiGaCuAgCl20

Calculated with VASP (r²SCAN+rVV10) and phonopy.

## The displacements

| Run | Atom | Displacement (Å) | Energy above the undisplaced cell (meV) | Restoring force over displacement (eV/Å²) | Electronic steps |
| --- | --- | --- | --- | --- | --- |
| 1 | Li 1 | 0.0200 −0.0001 0.0001 | 0.40 | 2.997 | 58 |
| 2 | Li 1 | −0.0000 0.0200 0.0001 | 0.30 | 2.258 | 19 |
| 3 | Li 1 | 0.0062 0.0028 0.0188 | 0.46 | 1.948 | 21 |
| 4 | Na 2 | 0.0200 −0.0001 0.0001 | 0.30 | 0.957 | 35 |
| 5 | Na 2 | −0.0000 0.0200 0.0001 | 0.23 | 2.537 | 22 |
| 6 | Na 2 | 0.0062 0.0028 0.0188 | 0.60 | 2.047 | 23 |
| 7 | Na 3 | 0.0200 −0.0001 0.0001 | 0.44 | 1.077 | 21 |
| 8 | Na 3 | −0.0000 0.0200 0.0001 | 1.04 | 3.100 | 19 |
| 9 | Na 3 | 0.0062 0.0028 0.0188 | 0.58 | 1.907 | 20 |
| 10 | Na 4 | 0.0200 −0.0001 0.0001 | 0.58 | 0.789 | 31 |
| 11 | Na 4 | −0.0000 0.0200 0.0001 | 0.60 | 1.217 | 24 |
| 12 | Na 4 | 0.0062 0.0028 0.0188 | 0.59 | 1.506 | 23 |
| 13 | Na 5 | 0.0200 −0.0001 0.0001 | 0.12 | 1.150 | 26 |
| 14 | Na 5 | −0.0000 0.0200 0.0001 | 0.80 | 2.597 | 22 |
| 15 | Na 5 | 0.0062 0.0028 0.0188 | 0.87 | 3.079 | 20 |
| 16 | Na 6 | 0.0200 −0.0001 0.0001 | 0.23 | 2.108 | 22 |
| 17 | Na 6 | −0.0000 0.0200 0.0001 | 0.70 | 3.472 | 40 |
| 18 | Na 6 | 0.0062 0.0028 0.0188 | 0.73 | 2.849 | 24 |
| 19 | Na 7 | 0.0200 −0.0001 0.0001 | 0.51 | 2.332 | 41 |
| 20 | Na 7 | −0.0000 0.0200 0.0001 | 0.43 | 1.795 | 20 |
| 21 | Na 7 | 0.0062 0.0028 0.0188 | 0.31 | 1.030 | 22 |
| 22 | Na 8 | 0.0200 −0.0001 0.0001 | 0.42 | 2.353 | 21 |
| 23 | Na 8 | −0.0000 0.0200 0.0001 | 0.59 | 2.491 | 19 |
| 24 | Na 8 | 0.0062 0.0028 0.0188 | 0.72 | 3.770 | 40 |
| 25 | Na 9 | 0.0200 −0.0001 0.0001 | 0.61 | 2.998 | 22 |
| 26 | Na 9 | −0.0000 0.0200 0.0001 | 0.40 | 2.542 | 20 |
| 27 | Na 9 | 0.0062 0.0028 0.0188 | 0.62 | 3.315 | 22 |
| 28 | Cl 10 | 0.0200 −0.0001 0.0001 | 0.85 | 3.381 | 20 |
| 29 | Cl 10 | −0.0000 0.0200 0.0001 | 0.82 | 2.977 | 20 |
| 30 | Cl 10 | 0.0062 0.0028 0.0188 | −0.18 | 2.846 | 14 |
| 31 | Cl 11 | 0.0200 −0.0001 0.0001 | 0.47 | 4.097 | 20 |
| 32 | Cl 11 | −0.0000 0.0200 0.0001 | 0.01 | 1.801 | 22 |
| 33 | Cl 11 | 0.0062 0.0028 0.0188 | 0.14 | 2.293 | 18 |
| 34 | Cl 12 | 0.0200 −0.0001 0.0001 | 1.14 | 3.197 | 21 |
| 35 | Cl 12 | −0.0000 0.0200 0.0001 | 0.67 | 1.922 | 21 |
| 36 | Cl 12 | 0.0062 0.0028 0.0188 | 0.35 | 2.237 | 25 |
| 37 | Cl 13 | 0.0200 −0.0001 0.0001 | 0.09 | 1.534 | 19 |
| 38 | Cl 13 | −0.0000 0.0200 0.0001 | 0.44 | 3.093 | 19 |
| 39 | Cl 13 | 0.0062 0.0028 0.0188 | 0.74 | 3.167 | 17 |
| 40 | Cl 14 | 0.0200 −0.0001 0.0001 | 0.06 | 1.961 | 15 |
| 41 | Cl 14 | −0.0000 0.0200 0.0001 | 1.01 | 4.969 | 19 |
| 42 | Cl 14 | 0.0062 0.0028 0.0188 | 0.73 | 3.979 | 24 |
| 43 | Cl 15 | 0.0200 −0.0001 0.0001 | 0.64 | 2.598 | 21 |
| 44 | Cl 15 | −0.0000 0.0200 0.0001 | 0.61 | 2.728 | 21 |
| 45 | Cl 15 | 0.0062 0.0028 0.0188 | 0.66 | 2.436 | 21 |
| 46 | Cl 16 | 0.0200 −0.0001 0.0001 | 0.29 | 2.309 | 23 |
| 47 | Cl 16 | −0.0000 0.0200 0.0001 | 0.37 | 2.689 | 19 |
| 48 | Cl 16 | 0.0062 0.0028 0.0188 | 0.47 | 1.644 | 36 |
| 49 | Cl 17 | 0.0200 −0.0001 0.0001 | 0.87 | 2.454 | 22 |
| 50 | Cl 17 | −0.0000 0.0200 0.0001 | 0.74 | 2.247 | 22 |
| 51 | Cl 17 | 0.0062 0.0028 0.0188 | 0.35 | 1.874 | 48 |
| 52 | Cl 18 | 0.0200 −0.0001 0.0001 | 0.78 | 1.661 | 17 |
| 53 | Cl 18 | −0.0000 0.0200 0.0001 | −0.21 | 3.806 | 21 |
| 54 | Cl 18 | 0.0062 0.0028 0.0188 | −0.23 | 3.145 | 19 |
| 55 | Cl 19 | 0.0200 −0.0001 0.0001 | 0.65 | 1.564 | 17 |
| 56 | Cl 19 | −0.0000 0.0200 0.0001 | 0.91 | 2.996 | 27 |
| 57 | Cl 19 | 0.0062 0.0028 0.0188 | 0.67 | 3.626 | 17 |
| 58 | Cl 20 | 0.0200 −0.0001 0.0001 | 0.91 | 2.852 | 24 |
| 59 | Cl 20 | −0.0000 0.0200 0.0001 | 0.64 | 2.824 | 20 |
| 60 | Cl 20 | 0.0062 0.0028 0.0188 | 0.74 | 2.744 | 19 |
| 61 | Cl 21 | 0.0200 −0.0001 0.0001 | 0.26 | 2.523 | 40 |
| 62 | Cl 21 | −0.0000 0.0200 0.0001 | 0.35 | 2.457 | 21 |
| 63 | Cl 21 | 0.0062 0.0028 0.0188 | 0.62 | 1.639 | 20 |
| 64 | Cl 22 | 0.0200 −0.0001 0.0001 | 1.13 | 2.400 | 21 |
| 65 | Cl 22 | −0.0000 0.0200 0.0001 | 0.79 | 2.336 | 20 |
| 66 | Cl 22 | 0.0062 0.0028 0.0188 | 0.52 | 1.196 | 28 |
| 67 | Cl 23 | 0.0200 −0.0001 0.0001 | 0.39 | 1.902 | 19 |
| 68 | Cl 23 | −0.0000 0.0200 0.0001 | 0.75 | 2.692 | 22 |
| 69 | Cl 23 | 0.0062 0.0028 0.0188 | 1.28 | 3.975 | 21 |
| 70 | Cl 24 | 0.0200 −0.0001 0.0001 | 0.69 | 1.298 | 19 |
| 71 | Cl 24 | −0.0000 0.0200 0.0001 | 1.21 | 3.307 | 16 |
| 72 | Cl 24 | 0.0062 0.0028 0.0188 | 0.66 | 3.744 | 40 |
| 73 | Cl 25 | 0.0200 −0.0001 0.0001 | 0.38 | 3.156 | 22 |
| 74 | Cl 25 | −0.0000 0.0200 0.0001 | 0.60 | 2.884 | 21 |
| 75 | Cl 25 | 0.0062 0.0028 0.0188 | 0.83 | 2.292 | 23 |
| 76 | Cl 26 | 0.0200 −0.0001 0.0001 | −0.20 | 2.837 | 22 |
| 77 | Cl 26 | −0.0000 0.0200 0.0001 | 0.43 | 1.377 | 22 |
| 78 | Cl 26 | 0.0062 0.0028 0.0188 | 0.26 | 2.224 | 19 |
| 79 | Cl 27 | 0.0200 −0.0001 0.0001 | 1.17 | 3.683 | 24 |
| 80 | Cl 27 | −0.0000 0.0200 0.0001 | 1.40 | 1.989 | 20 |
| 81 | Cl 27 | 0.0062 0.0028 0.0188 | 1.06 | 1.383 | 21 |
| 82 | Cl 28 | 0.0200 −0.0001 0.0001 | 0.03 | 1.393 | 26 |
| 83 | Cl 28 | −0.0000 0.0200 0.0001 | 0.40 | 3.031 | 15 |
| 84 | Cl 28 | 0.0062 0.0028 0.0188 | 0.61 | 2.806 | 18 |
| 85 | Cl 29 | 0.0200 −0.0001 0.0001 | 0.45 | 2.051 | 21 |
| 86 | Cl 29 | −0.0000 0.0200 0.0001 | 1.64 | 2.430 | 20 |
| 87 | Cl 29 | 0.0062 0.0028 0.0188 | 2.65 | 4.022 | 23 |
| 88 | Cu 30 | 0.0200 −0.0001 0.0001 | 0.61 | 1.862 | 23 |
| 89 | Cu 30 | −0.0000 0.0200 0.0001 | 1.26 | 3.681 | 19 |
| 90 | Cu 30 | 0.0062 0.0028 0.0188 | 0.66 | 2.280 | 21 |
| 91 | Ga 31 | 0.0200 −0.0001 0.0001 | 0.51 | 2.317 | 23 |
| 92 | Ga 31 | −0.0000 0.0200 0.0001 | −0.15 | 0.920 | 40 |
| 93 | Ga 31 | 0.0062 0.0028 0.0188 | 0.02 | 1.178 | 27 |
| 94 | Ag 32 | 0.0200 −0.0001 0.0001 | 0.40 | 1.547 | 21 |
| 95 | Ag 32 | −0.0000 0.0200 0.0001 | 0.07 | 3.364 | 23 |
| 96 | Ag 32 | 0.0062 0.0028 0.0188 | 0.52 | 2.482 | 28 |
| 97 | Cs 33 | 0.0200 −0.0001 0.0001 | 0.33 | 2.385 | 20 |
| 98 | Cs 33 | −0.0000 0.0200 0.0001 | 0.77 | 1.769 | 28 |
| 99 | Cs 33 | 0.0062 0.0028 0.0188 | 0.91 | 2.660 | 19 |
| 100 | Cs 34 | 0.0200 −0.0001 0.0001 | 0.63 | 2.029 | 23 |
| 101 | Cs 34 | −0.0000 0.0200 0.0001 | 0.40 | 2.331 | 24 |
| 102 | Cs 34 | 0.0062 0.0028 0.0188 | 0.68 | 2.764 | 41 |
| 103 | Cs 35 | 0.0200 −0.0001 0.0001 | 0.49 | 1.971 | 21 |
| 104 | Cs 35 | −0.0000 0.0200 0.0001 | 0.95 | 2.521 | 18 |
| 105 | Cs 35 | 0.0062 0.0028 0.0188 | 0.48 | 2.010 | 17 |
| 106 | Cs 36 | 0.0200 −0.0001 0.0001 | 0.82 | 2.003 | 40 |
| 107 | Cs 36 | −0.0000 0.0200 0.0001 | 0.33 | 2.681 | 20 |
| 108 | Cs 36 | 0.0062 0.0028 0.0188 | 0.22 | 1.312 | 40 |
| 109 | Cs 37 | 0.0200 −0.0001 0.0001 | 0.49 | 2.294 | 18 |
| 110 | Cs 37 | −0.0000 0.0200 0.0001 | 0.79 | 2.344 | 21 |
| 111 | Cs 37 | 0.0062 0.0028 0.0188 | 0.51 | 1.761 | 18 |
| 112 | Cs 38 | 0.0200 −0.0001 0.0001 | 1.22 | 2.516 | 20 |
| 113 | Cs 38 | −0.0000 0.0200 0.0001 | 0.83 | 2.393 | 23 |
| 114 | Cs 38 | 0.0062 0.0028 0.0188 | 0.52 | 2.401 | 37 |
| 115 | Cs 39 | 0.0200 −0.0001 0.0001 | 0.35 | 2.259 | 21 |
| 116 | Cs 39 | −0.0000 0.0200 0.0001 | 0.52 | 1.585 | 18 |
| 117 | Cs 39 | 0.0062 0.0028 0.0188 | 0.67 | 2.599 | 21 |
| 118 | Cs 40 | 0.0200 −0.0001 0.0001 | 0.93 | 2.379 | 21 |
| 119 | Cs 40 | −0.0000 0.0200 0.0001 | −0.40 | 1.442 | 21 |
| 120 | Cs 40 | 0.0062 0.0028 0.0188 | 0.50 | 2.692 | 22 |
| 121 | Li 1 | −0.0200 0.0001 −0.0001 | 0.88 | 1.849 | 40 |
| 122 | Li 1 | 0.0000 −0.0200 −0.0001 | 0.84 | 2.873 | 22 |
| 123 | Li 1 | −0.0062 −0.0028 −0.0188 | 0.87 | 3.399 | 19 |
| 124 | Na 2 | −0.0200 0.0001 −0.0001 | 0.34 | 1.205 | 17 |
| 125 | Na 2 | 0.0000 −0.0200 −0.0001 | 0.61 | 1.675 | 23 |
| 126 | Na 2 | −0.0062 −0.0028 −0.0188 | 0.46 | 2.069 | 20 |
| 127 | Na 3 | −0.0200 0.0001 −0.0001 | 0.43 | 1.987 | 33 |
| 128 | Na 3 | 0.0000 −0.0200 −0.0001 | 0.60 | 3.316 | 22 |
| 129 | Na 3 | −0.0062 −0.0028 −0.0188 | 0.60 | 3.733 | 5 |
| 130 | Na 4 | −0.0200 0.0001 −0.0001 | 0.18 | 1.631 | 21 |
| 131 | Na 4 | 0.0000 −0.0200 −0.0001 | 0.49 | 2.825 | 21 |
| 132 | Na 4 | −0.0062 −0.0028 −0.0188 | 0.43 | 2.468 | 21 |
| 133 | Na 5 | −0.0200 0.0001 −0.0001 | 0.42 | 1.360 | 21 |
| 134 | Na 5 | 0.0000 −0.0200 −0.0001 | 0.76 | 4.078 | 21 |
| 135 | Na 5 | −0.0062 −0.0028 −0.0188 | 0.60 | 3.006 | 22 |
| 136 | Na 6 | −0.0200 0.0001 −0.0001 | 0.56 | 1.300 | 17 |
| 137 | Na 6 | 0.0000 −0.0200 −0.0001 | 0.62 | 2.863 | 40 |
| 138 | Na 6 | −0.0062 −0.0028 −0.0188 | 0.77 | 3.439 | 32 |
| 139 | Na 7 | −0.0200 0.0001 −0.0001 | 0.64 | 2.855 | 24 |
| 140 | Na 7 | 0.0000 −0.0200 −0.0001 | 0.21 | 1.359 | 20 |
| 141 | Na 7 | −0.0062 −0.0028 −0.0188 | 0.39 | 1.841 | 19 |
| 142 | Na 8 | −0.0200 0.0001 −0.0001 | 0.53 | 1.208 | 26 |
| 143 | Na 8 | 0.0000 −0.0200 −0.0001 | 0.54 | 2.783 | 24 |
| 144 | Na 8 | −0.0062 −0.0028 −0.0188 | 0.64 | 1.979 | 40 |
| 145 | Na 9 | −0.0200 0.0001 −0.0001 | 0.37 | 1.613 | 18 |
| 146 | Na 9 | 0.0000 −0.0200 −0.0001 | 0.79 | 2.223 | 24 |
| 147 | Na 9 | −0.0062 −0.0028 −0.0188 | 0.88 | 3.075 | 18 |
| 148 | Cl 10 | −0.0200 0.0001 −0.0001 | 0.74 | 3.556 | 25 |
| 149 | Cl 10 | 0.0000 −0.0200 −0.0001 | 0.55 | 3.107 | 20 |
| 150 | Cl 10 | −0.0062 −0.0028 −0.0188 | 1.45 | 2.747 | 19 |
| 151 | Cl 11 | −0.0200 0.0001 −0.0001 | 1.34 | 3.960 | 18 |
| 152 | Cl 11 | 0.0000 −0.0200 −0.0001 | 0.92 | 1.876 | 16 |
| 153 | Cl 11 | −0.0062 −0.0028 −0.0188 | 0.99 | 2.254 | 21 |
| 154 | Cl 12 | −0.0200 0.0001 −0.0001 | 0.39 | 3.458 | 23 |
| 155 | Cl 12 | 0.0000 −0.0200 −0.0001 | 0.27 | 1.873 | 21 |
| 156 | Cl 12 | −0.0062 −0.0028 −0.0188 | 0.75 | 2.292 | 20 |
| 157 | Cl 13 | −0.0200 0.0001 −0.0001 | 0.71 | 1.461 | 27 |
| 158 | Cl 13 | 0.0000 −0.0200 −0.0001 | 0.96 | 2.918 | 21 |
| 159 | Cl 13 | −0.0062 −0.0028 −0.0188 | 0.74 | 3.299 | 21 |
| 160 | Cl 14 | −0.0200 0.0001 −0.0001 | 0.87 | 1.954 | 26 |
| 161 | Cl 14 | 0.0000 −0.0200 −0.0001 | 1.15 | 4.781 | 20 |
| 162 | Cl 14 | −0.0062 −0.0028 −0.0188 | 1.02 | 3.714 | 27 |
| 163 | Cl 15 | −0.0200 0.0001 −0.0001 | 0.61 | 2.606 | 22 |
| 164 | Cl 15 | 0.0000 −0.0200 −0.0001 | 0.68 | 2.698 | 20 |
| 165 | Cl 15 | −0.0062 −0.0028 −0.0188 | 0.50 | 2.397 | 18 |
| 166 | Cl 16 | −0.0200 0.0001 −0.0001 | 0.87 | 2.366 | 25 |
| 167 | Cl 16 | 0.0000 −0.0200 −0.0001 | 0.84 | 2.581 | 15 |
| 168 | Cl 16 | −0.0062 −0.0028 −0.0188 | 0.40 | 1.695 | 20 |
| 169 | Cl 17 | −0.0200 0.0001 −0.0001 | 0.31 | 2.393 | 18 |
| 170 | Cl 17 | 0.0000 −0.0200 −0.0001 | 0.37 | 2.269 | 23 |
| 171 | Cl 17 | −0.0062 −0.0028 −0.0188 | 0.59 | 1.830 | 20 |
| 172 | Cl 18 | −0.0200 0.0001 −0.0001 | 0.06 | 1.596 | 20 |
| 173 | Cl 18 | 0.0000 −0.0200 −0.0001 | 1.95 | 3.927 | 16 |
| 174 | Cl 18 | −0.0062 −0.0028 −0.0188 | 1.76 | 3.344 | 20 |
| 175 | Cl 19 | −0.0200 0.0001 −0.0001 | 0.12 | 1.636 | 18 |
| 176 | Cl 19 | 0.0000 −0.0200 −0.0001 | 0.50 | 3.111 | 19 |
| 177 | Cl 19 | −0.0062 −0.0028 −0.0188 | 0.82 | 3.353 | 23 |
| 178 | Cl 20 | −0.0200 0.0001 −0.0001 | 0.42 | 2.903 | 17 |
| 179 | Cl 20 | 0.0000 −0.0200 −0.0001 | 0.67 | 2.794 | 21 |
| 180 | Cl 20 | −0.0062 −0.0028 −0.0188 | 0.53 | 2.643 | 21 |
| 181 | Cl 21 | −0.0200 0.0001 −0.0001 | 0.97 | 2.607 | 40 |
| 182 | Cl 21 | 0.0000 −0.0200 −0.0001 | 0.82 | 2.397 | 21 |
| 183 | Cl 21 | −0.0062 −0.0028 −0.0188 | 0.25 | 1.732 | 25 |
| 184 | Cl 22 | −0.0200 0.0001 −0.0001 | 0.02 | 2.364 | 22 |
| 185 | Cl 22 | 0.0000 −0.0200 −0.0001 | 0.33 | 2.250 | 19 |
| 186 | Cl 22 | −0.0062 −0.0028 −0.0188 | 0.15 | 1.148 | 21 |
| 187 | Cl 23 | −0.0200 0.0001 −0.0001 | 0.56 | 1.869 | 19 |
| 188 | Cl 23 | 0.0000 −0.0200 −0.0001 | 0.53 | 2.528 | 22 |
| 189 | Cl 23 | −0.0062 −0.0028 −0.0188 | 0.48 | 3.931 | 16 |
| 190 | Cl 24 | −0.0200 0.0001 −0.0001 | 0.05 | 1.356 | 22 |
| 191 | Cl 24 | 0.0000 −0.0200 −0.0001 | 0.31 | 3.405 | 27 |
| 192 | Cl 24 | −0.0062 −0.0028 −0.0188 | 1.01 | 3.618 | 40 |
| 193 | Cl 25 | −0.0200 0.0001 −0.0001 | 1.08 | 3.099 | 23 |
| 194 | Cl 25 | 0.0000 −0.0200 −0.0001 | 0.73 | 2.737 | 20 |
| 195 | Cl 25 | −0.0062 −0.0028 −0.0188 | 0.31 | 2.386 | 19 |
| 196 | Cl 26 | −0.0200 0.0001 −0.0001 | 1.54 | 2.876 | 30 |
| 197 | Cl 26 | 0.0000 −0.0200 −0.0001 | 0.31 | 1.399 | 29 |
| 198 | Cl 26 | −0.0062 −0.0028 −0.0188 | 0.83 | 2.182 | 22 |
| 199 | Cl 27 | −0.0200 0.0001 −0.0001 | 0.55 | 3.827 | 19 |
| 200 | Cl 27 | 0.0000 −0.0200 −0.0001 | −0.40 | 2.004 | 32 |
| 201 | Cl 27 | −0.0062 −0.0028 −0.0188 | −0.33 | 1.485 | 32 |
| 202 | Cl 28 | −0.0200 0.0001 −0.0001 | 0.72 | 1.263 | 23 |
| 203 | Cl 28 | 0.0000 −0.0200 −0.0001 | 0.96 | 2.914 | 21 |
| 204 | Cl 28 | −0.0062 −0.0028 −0.0188 | 0.70 | 2.553 | 21 |
| 205 | Cl 29 | −0.0200 0.0001 −0.0001 | 0.56 | 1.988 | 22 |
| 206 | Cl 29 | 0.0000 −0.0200 −0.0001 | −0.43 | 2.607 | 25 |
| 207 | Cl 29 | −0.0062 −0.0028 −0.0188 | −0.81 | 4.154 | 18 |
| 208 | Cu 30 | −0.0200 0.0001 −0.0001 | 0.28 | 1.529 | 22 |
| 209 | Cu 30 | 0.0000 −0.0200 −0.0001 | 0.39 | 3.551 | 20 |
| 210 | Cu 30 | −0.0062 −0.0028 −0.0188 | 0.45 | 2.263 | 24 |
| 211 | Ga 31 | −0.0200 0.0001 −0.0001 | 0.43 | 1.412 | 23 |
| 212 | Ga 31 | 0.0000 −0.0200 −0.0001 | 0.85 | 1.815 | 40 |
| 213 | Ga 31 | −0.0062 −0.0028 −0.0188 | 0.70 | 1.404 | 19 |
| 214 | Ag 32 | −0.0200 0.0001 −0.0001 | 0.50 | 1.897 | 22 |
| 215 | Ag 32 | 0.0000 −0.0200 −0.0001 | 1.54 | 3.751 | 17 |
| 216 | Ag 32 | −0.0062 −0.0028 −0.0188 | 0.81 | 3.163 | 22 |
| 217 | Cs 33 | −0.0200 0.0001 −0.0001 | 0.71 | 2.373 | 23 |
| 218 | Cs 33 | 0.0000 −0.0200 −0.0001 | 0.18 | 1.895 | 23 |
| 219 | Cs 33 | −0.0062 −0.0028 −0.0188 | 0.33 | 2.520 | 21 |
| 220 | Cs 34 | −0.0200 0.0001 −0.0001 | 0.39 | 2.052 | 26 |
| 221 | Cs 34 | 0.0000 −0.0200 −0.0001 | 0.75 | 2.291 | 15 |
| 222 | Cs 34 | −0.0062 −0.0028 −0.0188 | 0.65 | 2.834 | 40 |
| 223 | Cs 35 | −0.0200 0.0001 −0.0001 | 0.52 | 2.011 | 21 |
| 224 | Cs 35 | 0.0000 −0.0200 −0.0001 | 0.20 | 2.479 | 20 |
| 225 | Cs 35 | −0.0062 −0.0028 −0.0188 | 0.50 | 1.926 | 22 |
| 226 | Cs 36 | −0.0200 0.0001 −0.0001 | 0.22 | 2.092 | 40 |
| 227 | Cs 36 | 0.0000 −0.0200 −0.0001 | 0.92 | 2.624 | 17 |
| 228 | Cs 36 | −0.0062 −0.0028 −0.0188 | 0.56 | 1.548 | 40 |
| 229 | Cs 37 | −0.0200 0.0001 −0.0001 | 0.62 | 2.247 | 22 |
| 230 | Cs 37 | 0.0000 −0.0200 −0.0001 | 0.29 | 2.381 | 18 |
| 231 | Cs 37 | −0.0062 −0.0028 −0.0188 | 0.37 | 1.582 | 21 |
| 232 | Cs 38 | −0.0200 0.0001 −0.0001 | −0.00 | 2.517 | 20 |
| 233 | Cs 38 | 0.0000 −0.0200 −0.0001 | 0.28 | 2.176 | 21 |
| 234 | Cs 38 | −0.0062 −0.0028 −0.0188 | 0.63 | 2.341 | 21 |
| 235 | Cs 39 | −0.0200 0.0001 −0.0001 | 0.75 | 2.284 | 17 |
| 236 | Cs 39 | 0.0000 −0.0200 −0.0001 | 0.35 | 1.770 | 18 |
| 237 | Cs 39 | −0.0062 −0.0028 −0.0188 | 0.56 | 2.472 | 24 |
| 238 | Cs 40 | −0.0200 0.0001 −0.0001 | 0.23 | 2.423 | 29 |
| 239 | Cs 40 | 0.0000 −0.0200 −0.0001 | 1.03 | 1.422 | 33 |
| 240 | Cs 40 | −0.0062 −0.0028 −0.0188 | 0.79 | 2.720 | 22 |

## The run that the report quotes

```
DAV:  13    -0.473771396077E+03    0.28570E-04   -0.58355E-05   584   0.240E-02    0.222E-01
DAV:  14    -0.473771336611E+03    0.59466E-04   -0.19532E-05   536   0.114E-02    0.403E-02
DAV:  15    -0.473771390791E+03   -0.54180E-04   -0.93709E-06   456   0.950E-03    0.175E-01
DAV:  16    -0.473771353304E+03    0.37487E-04   -0.16751E-06   352   0.525E-03    0.801E-02
DAV:  17    -0.473771337610E+03    0.15694E-04   -0.43815E-06   448   0.444E-03    0.224E-02
DAV:  18    -0.473771332330E+03    0.52796E-05   -0.60258E-07   296   0.395E-03    0.678E-03
DAV:  19    -0.473771331863E+03    0.46699E-06   -0.37962E-07   256   0.290E-03
   1 F= -.47377133E+03 E0= -.47377133E+03  d E =-.607379E-14
```

```
  FREE ENERGIE OF THE ION-ELECTRON SYSTEM (eV)
  ---------------------------------------------------
  free  energy   TOTEN  =      -473.77133186 eV

  energy  without entropy=     -473.77133186  energy(sigma->0) =     -473.77133186
 POSITION                                       TOTAL-FORCE (eV/Angst)
 -----------------------------------------------------------------------------------
      5.46285      8.96300      7.73693         0.013794      0.014329     -0.007029
     12.74832      9.97596     10.63237         0.002249      0.013528     -0.007064
      3.81508      2.80484      1.43599        -0.003105     -0.012471     -0.005763
      9.65922      0.92099      1.13916        -0.013672     -0.010738     -0.005475
      9.29145      8.15093     10.27795         0.005023     -0.001582      0.002060
      6.01323      9.15950      0.88624         0.011397      0.000779     -0.006233
     11.75497      7.06791      7.56668        -0.003987     -0.000259     -0.000998
      7.13541      1.77791     10.74254         0.010183     -0.003312      0.005317
      7.26171      2.06595      4.04708        -0.000896      0.011628      0.007567
      7.87776      3.67232      8.93536         0.000993      0.009612      0.038644
     11.18119      4.26330      7.31617         0.009672      0.035273      0.016013
      3.25936      9.84618      7.76758        -0.007889     -0.012148      0.017702
      3.25762      0.26833      0.85502         0.014208      0.010868     -0.004503
      9.00553      7.27101      7.80179         0.017358     -0.091405     -0.028430
      8.62801      6.44403     12.16570        -0.001170      0.001404     -0.002973
     11.95866      7.31777     10.41553         0.015835      0.006973     -0.005157
      4.52041      2.68097     10.76103        -0.015808     -0.005560      0.011529
      4.74028      3.39181      3.89657        -0.019569      0.056922      0.053799
      9.86728     10.68786     10.79115        -0.014520     -0.005411      0.006680
      5.29597      7.38001      2.72910        -0.013150     -0.002467      0.001657
      8.62088      8.21854      0.92975         0.019432      0.009673     -0.015378
      1.18723      3.62366      1.27730        -0.029948     -0.008459      0.002375
      5.14071      6.70533      6.95455         0.006808     -0.001719     -0.019396
      6.81745      1.69099      1.45632        -0.016413     -0.019182      0.016406
      6.45999     10.30235      6.05268         0.011879     -0.001788     -0.012277
      9.70202      0.92315      3.93697         0.046191     -0.003804      0.003232
      1.98079      6.78701      4.60665        -0.015791     -0.046058     -0.023301
      6.36860      9.24970      9.94533         0.010946      0.012445     -0.008836
      8.13616      4.36549      5.21108         0.004360     -0.040748     -0.075967
      8.90296      5.01306      7.33195        -0.002011      0.030583      0.011411
     10.77134      3.96156      4.50742         0.000523      0.022824      0.012744
      4.42986      5.80984      4.63093         0.002106      0.037122      0.003103
      4.98496      3.12168      7.32530         0.012314     -0.015819     -0.017253
     10.74932      4.15070     10.66170        -0.004881      0.007478      0.002533
      5.76590      5.91046     10.35067        -0.000249     -0.018360      0.003854
      7.40601      5.05068      1.41217        -0.015354      0.016261      0.011951
      2.36487      6.83744      1.09343         0.002761     -0.011265     -0.002479
      8.09946      7.77908      4.56212        -0.031362     -0.011311      0.013948
      3.54594      9.85931      4.33075         0.009708     -0.003963     -0.003571
      9.48944      1.12202      7.34994        -0.017965      0.030123      0.009558
 -----------------------------------------------------------------------------------
    total drift:                                0.012252     -0.012265     -0.029310
```
